# Thermal expansion and heat capacity: Rb3Er2Cl3O12, polymorph S1

The nominal charges in Rb3Er2Cl3O12 are Rb +1, Er +3, Cl +5 and O -2.

Thermal expansion and heat capacity of polymorph S1, from harmonic phonons in the learned potential
| T (K) | Heat capacity at a fixed cell (J/(K mol of atoms)) | Vibrational entropy (J/(K mol of atoms)) |
| --- | --- | --- |
| 50 | 10.87 | 8.00 |
| 100 | 16.47 | 17.56 |
| 150 | 18.94 | 24.76 |
| 200 | 20.29 | 30.41 |
| 250 | 21.12 | 35.03 |
| 300 | 21.68 | 38.94 |
| 350 | 22.10 | 42.31 |
| 400 | 22.44 | 45.28 |
| 450 | 22.72 | 47.94 |
| 500 | 22.95 | 50.35 |
| 600 | 23.34 | 54.57 |
| 700 | 23.64 | 58.19 |
| 800 | 23.87 | 61.36 |
| 900 | 24.05 | 64.19 |
| 1000 | 24.19 | 66.73 |

Limits and warnings
Polymorph S1's thermal expansion couldn't be calculated. To first order, warming to 300 K would strain it by 3.3% in the mean and 53.8% along one direction, and that theory is used only up to 1.7% and 3%. On the 12×12×4 mesh that gives the expansion, which can miss softer modes between its points, its lowest interpolated branch reaches 0.10 THz, and so soft a branch can make the strains from warming far too large.
The potential has no spins, so magnetic order, its heat capacity and its coupling to the lattice are left out.
In S1 95% of the rms force at 100 K isn't harmonic, so its values at that temperature and above are rough.
No separate long-range electric term is added to the phonons, so the splitting of longitudinal from transverse optical modes is missing at Γ and rough near it.
Values above room temperature assume that the phase survives.

Wall time and hardware
The relaxation and the phonons at rest, under strain and at each volume, with their tests, in the learned potential, for S1 (40 atoms in the cell): 152 s on one H100 and 20 CPU cores, both shared with up to five other calculations.
